# The removal of an element for S721: Mg5V4SeS12

Its self-consistent runs, the preliminary ones and those for corrections included. Energies and band edges depend on the cutoff and k-points, and different programs and functionals share no zero
| Program | Functional | Cutoff (eV) | Cell | Å³/atom | k-points | Energy (eV) | Pressure (GPa) | Largest force (eV/Å) |
| --- | --- | --- | --- | --- | --- | --- | --- | --- |
| VASP | r2scan+rvv10 (spin) | 500 | V4Se1S12 | 25.967 | 10 | −181.13318 |  | 0.5228 |
| VASP | r2scan+rvv10 (spin) | 600 | V4Se1S12 | 20.830 | 31 | −181.91745 | 0.001 | 0.0149 |
| VASP | r2scan+rvv10 (spin) | 600 | V4Se1S12 | 20.796 | 37 | −181.92120 | 0.005 | 0.0011 |
| VASP | r2scan+rvv10 (spin) | 500 | V4Se1S12 | 24.249 | 7 | −176.19524 |  | 2.1933 |
| VASP | r2scan+rvv10 (spin) | 600 | V4Se1S12 | 19.830 | 10 | −180.46459 | −0.376 | 0.1706 |
| VASP | r2scan+rvv10 (spin) | 600 | V4Se1S12 | 20.233 | 13 | −180.95321 | 0.042 | 0.0212 |
| VASP | r2scan+rvv10 (spin) | 600 | V4Se1S12 | 20.328 | 13 | −181.21329 | 0.215 | 0.9273 |
| VASP | r2scan+rvv10 | 600 | V4Se1S12 | 20.233 | 52 | −180.95294 | 0.127 | 0.0223 |
| VASP | r2scan+rvv10 | 600 | V4Se1S12 | 20.239 | 20 | −180.95149 | −0.001 | 0.0037 |
| VASP | r2scan+rvv10 | 500 | V4Se1S12 | 20.796 | 38 | −181.27933 |  | 0.6449 |
| VASP | r2scan+rvv10 (spin) | 500 | V4Se1S12 | 20.796 | 38 | −181.84682 |  | 0.0294 |
| VASP | r2scan+rvv10 (spin) | 500 | V4Se1S12 | 20.796 | 38 | −181.73367 |  | 0.3063 |
| VASP | r2scan+rvv10 (spin) | 500 | V4Se1S12 | 20.796 | 38 | −181.73366 |  | 0.3095 |
| VASP | r2scan+rvv10 (spin) | 500 | V4Se1S12 | 20.796 | 38 | −181.84681 |  | 0.0280 |
| VASP | r2scan+rvv10 (spin) | 500 | V4Se1S12 | 20.796 | 38 | −181.51436 |  | 0.5437 |
| VASP | r2scan+rvv10 (spin) | 500 | V4Se1S12 | 20.796 | 38 | −181.84682 |  | 0.0258 |
| VASP | r2scan+rvv10 (spin) | 500 | V4Se1S12 | 20.796 | 38 | −181.73366 |  | 0.3084 |
| VASP | r2scan+rvv10 (spin) | 500 | V8Se2S24 | 20.796 | 22 | −363.68788 |  | 0.0383 |
| VASP | r2scan+rvv10 (spin) | 500 | V4Se1S12 | 20.796 | 42 | −181.85087 |  | 0.0353 |
| VASP | r2scan+rvv10 (spin) | 500 | V8Se2S24 | 20.796 | 20 | −363.50743 |  | 0.5699 |
| VASP | r2scan+rvv10 (spin) | 500 | V4Se1S12 | 20.796 | 38 | −181.84637 |  | 0.0330 |
| VASP | r2scan+rvv10 (spin) | 500 | V8Se2S24 | 20.796 | 20 | −363.67472 |  | 0.0395 |
| VASP | r2scan+rvv10 (spin) | 500 | V8Se2S24 | 20.796 | 22 | −363.69771 |  | 0.0325 |
| VASP | r2scan+rvv10 (spin) | 500 | V4Se1S12 | 20.796 | 42 | −181.84770 |  | 0.0216 |
| VASP | r2scan+rvv10 (spin) | 500 | V8Se2S24 | 20.796 | 22 | −363.68792 |  | 0.0396 |
| VASP | r2scan+rvv10 (spin) | 500 | V8Se2S24 | 20.796 | 20 | −363.67474 |  | 0.0393 |
| VASP | r2scan+rvv10 (spin) | 500 | V8Se2S24 | 20.796 | 22 | −363.69773 |  | 0.0324 |
| VASP | r2scan+rvv10 (spin) | 500 | V4Se1S12 | 20.796 | 38 | −181.84682 |  | 0.0259 |
| VASP | r2scan+rvv10 (spin) | 500 | V8Se2S24 | 20.796 | 26 | −363.49764 |  | 0.5829 |
| VASP | r2scan+rvv10 (spin) | 500 | V4Se1S12 | 20.796 | 50 | −181.84586 |  | 0.0372 |
| VASP | r2scan+rvv10 (spin) | 600 | V4Se1S12 | 20.788 | 74 | −181.92316 | 0.004 | 0.0136 |
| VASP | r2scan+rvv10 (spin) | 600 | V8Se2S24 | 20.733 | 10 | −363.78484 | 0.006 | 0.0008 |
| VASP | r2scan+rvv10 (spin) | 600 | V4Se1S12 | 20.810 | 76 | −181.92241 | −0.019 | 0.0176 |
| VASP | r2scan+rvv10 (spin) | 600 | V8Se2S24 | 20.732 | 38 | −363.78524 | −0.003 | 0.0050 |
| VASP | r2scan+rvv10 (spin) | 600 | V8Se2S24 | 20.763 | 38 | −363.84653 | 0.007 | 0.0174 |
| VASP | r2scan+rvv10 (spin) | 600 | V8Se2S24 | 20.726 | 40 | −363.84814 | −0.013 | 0.0185 |
| VASP | r2scan+rvv10 (spin) | 500 | V4Se1S12 | 20.239 | 18 | −180.87958 |  | 0.0161 |
| VASP | r2scan+rvv10 | 500 | V4Se1S12 | 20.239 | 18 | −180.87958 |  | 0.0142 |
| VASP | r2scan+rvv10 | 600 | V4Se1S12 | 20.231 | 38 | −180.95313 | 0.009 | 0.0082 |
| VASP | r2scan+rvv10 (spin) | 500 | V2S4 | 19.661 | 14 | −69.10432 |  | 0.0063 |
| VASP | r2scan+rvv10 (spin) | 600 | V2S4 | 17.655 | 14 | −69.24110 | 0.012 | 0.0009 |
| VASP | r2scan+rvv10 (spin) | 600 | V2S4 | 17.678 | 16 | −69.24514 | −0.003 | 0.0011 |
| VASP | r2scan+rvv10 | 500 | V2S4 | 17.678 | 28 | −68.90871 |  | 0.2030 |
| VASP | r2scan+rvv10 (spin) | 500 | V2S4 | 17.678 | 28 | −69.20582 |  | 0.0103 |
| VASP | r2scan+rvv10 (spin) | 500 | V2S4 | 17.678 | 28 | −69.20843 |  | 0.0130 |
| VASP | r2scan+rvv10 (spin) | 500 | V4S8 | 17.678 | 36 | −138.02289 |  | 0.1055 |
| VASP | r2scan+rvv10 (spin) | 500 | V4S8 | 17.678 | 36 | −138.02284 |  | 0.1070 |
| VASP | r2scan+rvv10 (spin) | 600 | V2S4 | 17.678 | 28 | −69.24786 | 0.198 | 0.0195 |
| VASP | r2scan+rvv10 (spin) | 500 | V2S4 | 19.661 | 28 | −69.11017 |  | 0.0024 |
| VASP | r2scan+rvv10 (spin) | 500 | V2S4 | 19.661 | 28 | −69.11165 |  | 0.0033 |
| VASP | r2scan+rvv10 (spin) | 500 | V4S8 | 19.661 | 36 | −137.79562 |  | 0.1190 |
| VASP | r2scan+rvv10 (spin) | 500 | V4S16 | 23.352 | 6 | −200.86281 |  | 0.2053 |
| VASP | r2scan+rvv10 | 600 | V4S16 | 20.803 | 6 | −201.21303 | −0.026 | 0.0227 |
| VASP | r2scan+rvv10 | 600 | V4S16 | 20.775 | 6 | −201.21364 | 0.012 | 0.0090 |
| VASP | r2scan+rvv10 (spin) | 500 | V4S16 | 20.775 | 6 | −201.35312 |  | 0.9599 |
| VASP | r2scan+rvv10 | 500 | V4S16 | 20.775 | 6 | −201.11686 |  | 0.0263 |
| VASP | r2scan+rvv10 (spin) | 500 | V8S32 | 20.775 | 4 | −402.71038 |  | 0.9724 |
| VASP | r2scan+rvv10 (spin) | 600 | V4S16 | 21.011 | 6 | −201.71594 | −0.011 | 0.0120 |
| VASP | r2scan+rvv10 (spin) | 600 | V4S16 | 21.011 | 18 | −201.71818 | 0.079 | 0.0106 |
| VASP | r2scan+rvv10 (spin) | 500 | V4S16 | 21.011 | 22 | −200.87293 |  | 0.2021 |
| VASP | r2scan+rvv10 (spin) | 500 | V4S16 | 21.011 | 22 | −201.36380 |  | 0.8052 |
| VASP | r2scan+rvv10 (spin) | 500 | V4S16 | 21.011 | 22 | −201.62460 |  | 0.0141 |
| VASP | r2scan+rvv10 (spin) | 500 | V4S16 | 21.011 | 22 | −201.24564 |  | 1.0403 |
| VASP | r2scan+rvv10 (spin) | 500 | V8S32 | 21.011 | 17 | −403.25395 |  | 0.0168 |
| VASP | r2scan+rvv10 (spin) | 500 | V4S16 | 21.011 | 27 | −200.67336 |  | 0.1289 |
| VASP | r2scan+rvv10 (spin) | 600 | V4S16 | 21.014 | 6 | −201.50412 | −0.007 | 0.0091 |
| VASP | r2scan+rvv10 (spin) | 600 | V4S16 | 21.014 | 18 | −201.50610 | 0.070 | 0.0080 |
| VASP | r2scan+rvv10 | 600 | V4Se1S12 | 20.231 | 38 | −180.95313 | 0.095 | 0.0093 |
